# Fermi surface and conduction: Fr3Pd5, polymorph S116

Fr3Pd5 is treated as an alloy, with no charges.

The Fermi surface of state S116, which stands for 100% of the polymorph at 300 K (VASP, r²SCAN without spin polarisation or U; no spin–orbit coupling; BoltzTraP2; directions are Cartesian; ± is the change on a mesh twice as coarse)
| Quantity at 300 K | Value |
| --- | --- |
| Bands that are partly filled | 6 |
| The widest one's width (eV) | 1.04 |
| States per eV and atom | 0.59 ± 0.07 |
| Mean σ/τ (10¹⁹ S/(m s)) | 16 ± 6 |
| Unscreened plasma energy along (−0.01, 0.93, −0.38) (eV) | 1.29 ± 0.23 |
| Unscreened plasma energy along (1.00, 0.01, 0.00) (eV) | 3.0 ± 0.5 |
| Unscreened plasma energy along (0.00, 0.38, 0.93) (eV) | 3.6 ± 0.9 |
| Root mean square speed (10⁶ m/s) | 0.42 |
| Resistivity times free path, for grains side by side (10⁻¹⁶ Ω m²) | 29 ± 6 |
| Seebeck coefficient with one time between collisions (μV/K) | +3 ± 6 |

Conditions
Two bands touch within 0.1 eV of the Fermi level. The Fourier series rounds that crossing, which tends to make the density of states too high and the speeds too low. Spin–orbit coupling, which is strong on Fr, may split bands and reshape the sheets.

Wall time and hardware
VASP, r²SCAN, the density and the bands on the dense mesh, with their sums; 16 atoms; 3391 s on 16 CPUs (AMD EPYC)
